# More states and competing phases in DFT: TaTi4NbVPS16Cl4

DFT here is VASP in r²SCAN+rVV10.

NbP2S8, as DFT relaxed it:
P-4n2; a 12.053, b 12.053, c 7.282, α 90.0, β 90.0, γ 90.0
Nb 4g 0.083 0.583 0.250
P 8i 0.924 0.173 0.074
S 8i 0.941 0.560 0.498
S 8i 0.812 0.286 0.005
S 8i 0.855 0.020 0.164
S 8i 0.224 0.989 0.708
Nb has 8 S at 2.50–2.70 Å; P has 4 S at 1.98–2.13 Å; Nb–Nb contacts of 2.84 Å; S–S contacts of 2.01 Å.

The relaxation of NbP2S8 on the coarser k-mesh, printed by the script:
step   energy/eV  volume/Å³  force/(eV/Å)  pressure/GPa  cycles
   1  -447.83891   1147.226         0.223        -0.992      10
   2  -447.91694   1132.947        0.2152        -0.876      12
   3  -448.01288   1116.506        0.1801        -0.718      12
   4  -448.10284   1097.958        0.1318        -0.506      12
   5  -448.16955    1077.21        0.0692        -0.221      13
   6  -448.19279    1057.87        0.0032         0.081      13

VASP's OSZICAR for NbP2S8, on the final 3×2×2 k-mesh:
       N       E                     dE             d eps       ncg     rms          rms(c)
DAV:   1    -0.448382601188E+03   -0.44838E+03   -0.10083E+01  2552   0.877E+00    0.384E+01
DAV:   2    -0.448166278572E+03    0.21632E+00   -0.61427E-01  3056   0.358E+00    0.180E+01
DAV:   3    -0.448186243603E+03   -0.19965E-01   -0.24757E-01  3160   0.185E+00    0.295E+00
DAV:   4    -0.448172707998E+03    0.13536E-01   -0.51702E-02  3168   0.902E-01    0.256E+00
DAV:   5    -0.448177317248E+03   -0.46093E-02   -0.27670E-02  3072   0.424E-01    0.337E+00
DAV:   6    -0.448173841708E+03    0.34755E-02   -0.12636E-02  2872   0.311E-01    0.497E-01
DAV:   7    -0.448174110932E+03   -0.26922E-03   -0.24068E-03  3424   0.121E-01    0.741E-02
DAV:   8    -0.448174070571E+03    0.40362E-04   -0.10797E-04  2840   0.294E-02    0.276E-02
DAV:   9    -0.448174079707E+03   -0.91364E-05   -0.13076E-05  1832   0.115E-02
   1 F= -.44817408E+03 E0= -.44817408E+03  d E =-.112937E-21

TiS3, as DFT relaxed it:
P21/m; a 5.000, b 3.410, c 8.802, α 90.0, β 97.4, γ 90.0
Ti 2e 0.284 0.750 0.652
S 2e 0.877 0.750 0.174
S 2e 0.238 0.250 0.450
S 2e 0.529 0.250 0.822
Ti has 8 S at 2.45–2.66 Å; S–S contacts of 2.03 Å.

The relaxation of TiS3 on the coarser k-mesh, printed by the script:
step  energy/eV  volume/Å³  force/(eV/Å)  pressure/GPa  cycles
   1  -85.97131    158.441        0.0689        -0.189      11
   2  -85.99774    155.284         0.075         0.068      10
   3  -86.03539    151.186         0.065         0.312      11
   4  -86.04918    147.479        0.0397         0.478      11
   5  -86.05147    148.925        0.0215         0.177      14
   6  -86.05183    148.824        0.0042         0.133      11

VASP's OSZICAR for TiS3, on the final 7×5×3 k-mesh:
       N       E                     dE             d eps       ncg     rms          rms(c)
DAV:   1    -0.868576403624E+02   -0.86858E+02   -0.30020E+00  4848   0.241E+01    0.521E+00
DAV:   2    -0.865930103258E+02    0.26463E+00   -0.25813E+00  4840   0.319E+01    0.566E+00
DAV:   3    -0.860662965184E+02    0.52671E+00   -0.72837E-01  5040   0.233E+01    0.136E+00
DAV:   4    -0.860756728423E+02   -0.93763E-02   -0.19183E-01  4800   0.300E+00    0.453E-01
DAV:   5    -0.860756804722E+02   -0.76299E-05   -0.23772E-02  5064   0.190E+00    0.431E-01
DAV:   6    -0.860736508811E+02    0.20296E-02   -0.42735E-03  4840   0.102E+00    0.110E-01
DAV:   7    -0.860736695844E+02   -0.18703E-04   -0.91313E-04  4768   0.231E-01    0.524E-02
DAV:   8    -0.860736557948E+02    0.13790E-04   -0.23395E-04  4888   0.177E-01    0.191E-02
DAV:   9    -0.860736612382E+02   -0.54434E-05   -0.24963E-05  4424   0.370E-02    0.103E-02
DAV:  10    -0.860736623468E+02   -0.11086E-05   -0.65844E-06  2840   0.242E-02
   1 F= -.86073662E+02 E0= -.86073662E+02  d E =-.447598E-32

TaTi2S6, as DFT relaxed it:
P-31m; a 5.879, b 5.879, c 5.821, α 90.0, β 90.0, γ 120.0
Ta 1b 0.000 0.000 0.500
Ti 2d 0.333 0.667 0.500
S 6k 0.000 0.335 0.749
Ta has 6 S at 2.44 Å; Ti has 6 S at 2.43 Å.

The relaxation of TaTi2S6 on the coarser k-mesh, printed by the script:
step   energy/eV  volume/Å³  force/(eV/Å)  pressure/GPa  cycles
   1  -140.21217    188.484        0.0568        -1.145      13
   2  -140.24768    184.725        0.0533        -0.854      12
   3  -140.28605     179.89        0.0467        -0.505      11
   4  -140.30428    174.711        0.0239         0.066      11
   5  -140.30451    174.232        0.0031         0.113      11

VASP's OSZICAR for TaTi2S6, on the final 7×7×6 k-mesh:
       N       E                     dE             d eps       ncg     rms          rms(c)
DAV:   1    -0.140305836933E+03   -0.14031E+03   -0.27436E+00  6376   0.137E+01    0.391E+01
DAV:   2    -0.140315461720E+03   -0.96248E-02   -0.11289E-01  7240   0.320E+00    0.251E+01
DAV:   3    -0.140323478072E+03   -0.80164E-02   -0.41231E-02  7400   0.251E+00    0.878E-01
DAV:   4    -0.140315666489E+03    0.78116E-02   -0.17474E-02  7424   0.206E+00    0.348E-01
DAV:   5    -0.140315731949E+03   -0.65460E-04   -0.13815E-03  7232   0.330E-01    0.270E-01
DAV:   6    -0.140315682552E+03    0.49396E-04   -0.84255E-04  6368   0.153E-01    0.263E-01
DAV:   7    -0.140315672293E+03    0.10260E-04   -0.13000E-04  6928   0.989E-02    0.551E-02
DAV:   8    -0.140315670831E+03    0.14610E-05   -0.17454E-05  5400   0.260E-02
   1 F= -.14031567E+03 E0= -.14030679E+03  d E =-.177627E-01

TiP2S6, as DFT relaxed it:
P1; a 6.750, b 6.751, c 11.171, α 101.1, β 101.0, γ 111.2
Ti 0.151 0.151 0.300
Ti 0.403 0.902 0.800
P 0.364 0.489 0.625
P 0.739 0.114 0.125
P 0.390 0.015 0.125
P 0.265 0.140 0.625
S 0.816 0.857 0.145
S 0.329 0.289 0.143
S 0.441 0.483 0.457
S 0.020 0.979 0.458
S 0.229 0.770 0.958
S 0.735 0.190 0.957
S 0.156 0.091 0.776
S 0.626 0.690 0.775
S 0.940 0.376 0.275
S 0.339 0.904 0.276
S 0.108 0.567 0.645
S 0.540 0.080 0.643
Ti has 6 S at 2.44–2.45 Å; P has 3 S at 2.01–2.03 Å; P–P contacts of 2.21 Å.

The relaxation of TiP2S6 on the coarser k-mesh, printed by the script:
step   energy/eV  volume/Å³  force/(eV/Å)  pressure/GPa  cycles
   1  -170.95572    473.657        2.1424         2.658      12
   2  -170.99602    464.221          2.12         2.887      11
   3  -171.35439    454.044        1.0608         1.633      11
   4  -171.49145    451.677          0.61         0.615      12
   5   -171.5202    445.919        0.1069         0.028      12
   6  -171.52644    446.205        0.0815         0.017      12
   7  -171.52644    446.847        0.1043         0.047      12
   8  -171.52894    447.235        0.1062         0.118      12
   9  -171.53022    445.527        0.0739         0.062      10
  10  -171.53145    446.448        0.0171         0.053      12

VASP's OSZICAR for TiP2S6, on the final 4×4×2 k-mesh:
       N       E                     dE             d eps       ncg     rms          rms(c)
DAV:   1    -0.174659244610E+03   -0.17466E+03   -0.78119E+00  5904   0.436E+01    0.937E+00
DAV:   2    -0.172576146964E+03    0.20831E+01   -0.68004E+00  5928   0.377E+01    0.890E+00
DAV:   3    -0.171633846456E+03    0.94230E+00   -0.32007E+00  6056   0.337E+01    0.330E+00
DAV:   4    -0.171544011874E+03    0.89835E-01   -0.70341E-01  6280   0.881E+00    0.131E+00
DAV:   5    -0.171538326253E+03    0.56856E-02   -0.95923E-02  5992   0.371E+00    0.665E-01
DAV:   6    -0.171532069438E+03    0.62568E-02   -0.19655E-02  6048   0.196E+00    0.233E-01
DAV:   7    -0.171532272085E+03   -0.20265E-03   -0.31456E-03  5608   0.341E-01    0.155E-01
DAV:   8    -0.171531976089E+03    0.29600E-03   -0.46428E-04  5816   0.283E-01    0.711E-02
DAV:   9    -0.171531896712E+03    0.79377E-04   -0.19270E-04  5904   0.156E-01    0.226E-02
DAV:  10    -0.171531901478E+03   -0.47656E-05   -0.37110E-05  4272   0.311E-02
   1 F= -.17153190E+03 E0= -.17153190E+03  d E =-.541553E-15

Nb2PS10, as DFT relaxed it:
P21212; a 13.002, b 13.789, c 7.210, α 90.0, β 90.0, γ 90.0
Nb 4c 0.918 0.255 0.439
Nb 4c 0.210 0.248 0.432
P 4c 0.058 0.154 0.124
S 4c 0.350 0.357 0.319
S 4c 0.567 0.186 0.354
S 4c 0.566 0.123 0.610
S 4c 0.428 0.532 0.053
S 4c 0.220 0.632 0.332
S 4c 0.809 0.777 0.073
S 4c 0.073 0.772 0.082
S 4c 0.061 0.119 0.400
S 4c 0.301 0.387 0.581
S 4c 0.330 0.107 0.405
Nb has 8 S at 2.48–2.65 Å; P has 4 S at 2.00–2.11 Å; Nb–Nb contacts of 2.86 Å; S–S contacts of 2.03–2.07 Å.

The relaxation of Nb2PS10 on the coarser k-mesh, printed by the script:
step   energy/eV  volume/Å³  force/(eV/Å)  pressure/GPa  cycles
   1  -591.20305   1414.442        0.2433        -0.829      15
   2  -591.31398   1388.243        0.2401        -0.715      17
   3  -591.42641   1359.489        0.1985        -0.564      17
   4  -591.51325   1329.532        0.1406         -0.34      17
   5  -591.55903   1301.613        0.0571        -0.043      16
   6  -591.56394   1292.624        0.0128         0.085      14

VASP's OSZICAR for Nb2PS10, on the final 3×2×2 k-mesh:
       N       E                     dE             d eps       ncg     rms          rms(c)
DAV:   1    -0.592280604192E+03   -0.59228E+03   -0.13338E+01  4545   0.981E+00    0.537E+01
DAV:   2    -0.591625206470E+03    0.65540E+00   -0.13737E+00  5205   0.459E+00    0.242E+01
DAV:   3    -0.591681096995E+03   -0.55891E-01   -0.33353E-01  5325   0.259E+00    0.233E+00
DAV:   4    -0.591643401395E+03    0.37696E-01   -0.10799E-01  5745   0.152E+00    0.312E+00
DAV:   5    -0.591644982303E+03   -0.15809E-02   -0.27743E-02  5400   0.664E-01    0.173E+00
DAV:   6    -0.591647160426E+03   -0.21781E-02   -0.12129E-02  5505   0.287E-01    0.124E+00
DAV:   7    -0.591645050558E+03    0.21099E-02   -0.50005E-03  5535   0.364E-01    0.243E-01
DAV:   8    -0.591645291886E+03   -0.24133E-03   -0.19710E-03  5175   0.111E-01    0.330E-01
DAV:   9    -0.591645341096E+03   -0.49210E-04   -0.28096E-04  5565   0.434E-02    0.800E-02
DAV:  10    -0.591645348727E+03   -0.76317E-05   -0.19373E-05  3390   0.131E-02
   1 F= -.59164535E+03 E0= -.59164535E+03  d E =-.891197E-15
